# Phonons of S in DFT: Ca3Sc2Cr2S3F18

Calculated with VASP (r²SCAN+rVV10) and phonopy.

## The displacements

| Run | Atom | Displacement (Å) | Energy above the undisplaced cell (meV) | Restoring force over displacement (eV/Å²) | Electronic steps |
| --- | --- | --- | --- | --- | --- |
| 1 | S 1 | 0.0000 −0.0200 0.0000 | 2.38 | 12.169 | 10 |
| 2 | S 1 | 0.0000 −0.0093 0.0177 | 1.68 | 7.981 | 10 |
| 3 | S 1 | −0.0185 0.0076 0.0000 | 2.53 | 8.666 | 10 |
| 4 | S 25 | 0.0000 −0.0200 0.0000 | 1.25 | 4.255 | 10 |
| 5 | S 25 | 0.0000 −0.0093 0.0177 | 2.18 | 12.459 | 10 |
| 6 | S 25 | −0.0185 0.0076 0.0000 | 1.50 | 11.451 | 10 |
| 7 | S 49 | 0.0000 −0.0200 0.0000 | 2.11 | 11.866 | 10 |
| 8 | S 49 | 0.0000 −0.0093 0.0177 | 2.29 | 10.998 | 10 |
| 9 | S 49 | −0.0185 0.0076 0.0000 | 1.82 | 7.387 | 10 |
| 10 | S 73 | 0.0000 −0.0200 0.0000 | 2.08 | 8.912 | 10 |
| 11 | S 73 | 0.0000 −0.0093 0.0177 | 1.37 | 4.611 | 10 |
| 12 | S 73 | −0.0185 0.0076 0.0000 | 1.59 | 10.235 | 10 |
| 13 | S 1 | −0.0000 0.0200 0.0000 | 2.72 | 13.327 | 10 |
| 14 | S 1 | 0.0000 0.0093 −0.0177 | 1.47 | 7.731 | 10 |
| 15 | S 1 | 0.0185 −0.0076 0.0000 | 0.89 | 8.447 | 10 |
| 16 | S 25 | −0.0000 0.0200 0.0000 | 0.46 | 4.279 | 10 |
| 17 | S 25 | 0.0000 0.0093 −0.0177 | 2.68 | 11.854 | 10 |
| 18 | S 25 | 0.0185 −0.0076 0.0000 | 3.16 | 11.823 | 10 |
| 19 | S 49 | −0.0000 0.0200 0.0000 | 2.75 | 12.385 | 10 |
| 20 | S 49 | 0.0000 0.0093 −0.0177 | 2.30 | 11.939 | 10 |
| 21 | S 49 | 0.0185 −0.0076 0.0000 | 1.14 | 7.379 | 10 |
| 22 | S 73 | −0.0000 0.0200 0.0000 | 1.41 | 8.562 | 10 |
| 23 | S 73 | 0.0000 0.0093 −0.0177 | 0.47 | 4.527 | 10 |
| 24 | S 73 | 0.0185 −0.0076 0.0000 | 2.56 | 10.488 | 10 |

## The run that the report quotes

```
DAV:   4    -0.751072184600E+03    0.42539E-02   -0.47292E-02   864   0.315E-01    0.314E-01
DAV:   5    -0.751072292318E+03   -0.10772E-03   -0.35962E-03  1024   0.863E-02    0.215E-01
DAV:   6    -0.751072309312E+03   -0.16994E-04   -0.36085E-04   896   0.297E-02    0.649E-02
DAV:   7    -0.751072358388E+03   -0.49076E-04   -0.11506E-04   872   0.168E-02    0.256E-02
DAV:   8    -0.751072351341E+03    0.70472E-05   -0.16277E-05   856   0.625E-03    0.765E-03
DAV:   9    -0.751072355726E+03   -0.43856E-05   -0.40125E-06   512   0.322E-03    0.324E-03
DAV:  10    -0.751072355411E+03    0.31515E-06   -0.11949E-06   496   0.201E-03
   1 F= -.75107236E+03 E0= -.75107236E+03  d E =-.445102E-13
```

```
  FREE ENERGIE OF THE ION-ELECTRON SYSTEM (eV)
  ---------------------------------------------------
  free  energy   TOTEN  =      -751.07235541 eV

  energy  without entropy=     -751.07235541  energy(sigma->0) =     -751.07235541
 POSITION                                       TOTAL-FORCE (eV/Angst)
 -----------------------------------------------------------------------------------
    -13.13397    -10.52376      7.91018         0.024008     -0.271374     -0.030470
     -7.96201     -4.18384      7.91018         0.041974     -0.004809     -0.007128
     -2.79006    -10.54376      7.91018         0.042045     -0.004806     -0.007313
    -13.13397     -8.53600      4.27487         0.042118      0.005125      0.006209
     -7.96202     -2.17608      4.27487         0.041855      0.004598      0.007472
     -2.79006     -8.53600      4.27487         0.041852      0.004598      0.007462
    -12.72580      2.17609      4.27487        -0.041499     -0.005067      0.007527
     -7.55385     -4.18384      4.27487        -0.041840     -0.004756      0.007421
     -2.38190    -10.54376      4.27487        -0.041866     -0.004906      0.007479
    -12.72580     -8.53600      7.91018        -0.058441      0.222870     -0.021063
     -7.55385     -2.17608      7.91018        -0.041960      0.005158     -0.007566
     -2.38189     -8.53600      7.91018        -0.042154      0.005082     -0.007584
    -10.13983    -11.71597     10.36740        -0.042909      0.004772      0.006516
     -4.96787     -5.35605     10.36740        -0.041960      0.004858      0.007267
    -15.31178     -5.35605     10.36740        -0.041811      0.005283      0.007323
    -15.31178     -1.00388      1.81766        -0.041741     -0.004734     -0.007586
    -10.13982     -7.36380      1.81766        -0.041854     -0.004603     -0.007466
     -4.96787     -1.00388      1.81766        -0.041903     -0.004616     -0.007459
     -0.20408     -5.35605      1.81766         0.041820      0.004774     -0.007324
    -10.54799     -5.35605      1.81766         0.041961      0.004768     -0.007348
     -5.37603      1.00388      1.81766         0.041930      0.004841     -0.007448
    -10.54799    -13.72372     10.36740         0.042195     -0.005907      0.007554
     -5.37604     -7.36380     10.36740         0.041968     -0.005068      0.007482
     -0.20409    -13.72372     10.36740         0.042539     -0.005916      0.006765
    -14.68054    -10.91906      9.21342        -0.050301      0.041574      0.046917
     -9.50859     -4.55914      9.21342        -0.035604      0.020223      0.026923
     -4.33663    -10.91906      9.21342        -0.035740      0.020191      0.026966
    -14.68054     -8.16069      2.97163        -0.036345     -0.019192     -0.027122
     -9.50859     -1.80077      2.97163        -0.035719     -0.019576     -0.027011
     -4.33664     -8.16069      2.97163        -0.035810     -0.019584     -0.027132
    -11.17923      1.80078      2.97163         0.035856      0.019852     -0.026859
     -6.00728     -4.55914      2.97163         0.035753      0.019870     -0.027057
     -0.83532    -10.91906      2.97163         0.035750      0.019908     -0.026806
    -11.17923     -8.16069      9.21342         0.081547     -0.006812      0.065958
     -6.00727    -14.52062      9.21342         0.035633     -0.019862      0.026952
     -0.83532     -8.16069      9.21342         0.035934     -0.019554      0.026931
     -8.59325    -11.34066      9.06416         0.035721     -0.019681     -0.027136
     -3.42130     -4.98074      9.06416         0.035848     -0.020021     -0.026844
    -13.76521     -4.98074      9.06416         0.035435     -0.019593     -0.026584
    -13.76520     -1.37919      3.12090         0.035799      0.019732      0.026586
     -8.59325     -7.73911      3.12090         0.035646      0.019654      0.026979
     -3.42129     -1.37919      3.12090         0.035792      0.019670      0.027137
     -1.75065     -4.98074      3.12090        -0.035824     -0.019794      0.027015
    -12.09456     -4.98074      3.12090        -0.035767     -0.019837      0.026870
     -6.92261    -11.34066      3.12090        -0.035781     -0.019945      0.027100
    -12.09457     -1.37919      9.06416        -0.035278      0.022573     -0.027426
     -6.92261     -7.73911      9.06416        -0.035721      0.019771     -0.026905
     -1.75066    -14.09903      9.06416        -0.036309      0.020066     -0.026942
    -13.87649    -11.55506     10.99320         0.020038     -0.006295     -0.030087
     -8.70454     -5.19514     10.99320         0.012460     -0.014567     -0.011169
     -3.53258    -11.55506     10.99320         0.012591     -0.014455     -0.010936
     -3.53258     -7.52470      1.19186         0.012524      0.014404      0.011124
    -13.87649     -7.52470      1.19186         0.012968      0.014073      0.011184
     -8.70454     -1.16478      1.19186         0.012682      0.014306      0.011012
    -11.98328      1.16478      1.19186        -0.012975     -0.014676      0.010622
     -6.81132     -5.19514      1.19186        -0.012654     -0.014639      0.010838
     -1.63937    -11.55506      1.19186        -0.012768     -0.014374      0.010695
     -6.81132    -13.88462     10.99320        -0.012695      0.014447     -0.010989
     -1.63937     -7.52470     10.99320        -0.012832      0.014481     -0.010864
    -11.98328     -7.52470     10.99320        -0.011636      0.013167     -0.015266
     -9.39730    -10.70466      7.28438        -0.011718      0.014144      0.011040
     -4.22535     -4.34474      7.28438        -0.012590      0.014426      0.010980
    -14.56925     -4.34474      7.28438        -0.012461      0.014190      0.010949
    -14.56925     -2.01518      4.90067        -0.012127     -0.012483     -0.010453
     -9.39730     -8.37510      4.90067        -0.012307     -0.014494     -0.011208
     -4.22535     -2.01518      4.90067        -0.012651     -0.014375     -0.011043
     -0.94661     -4.34474      4.90067         0.012541      0.014916     -0.010929
    -11.29052     -4.34474      4.90067         0.012172      0.014022     -0.010662
     -6.11856    -10.70466      4.90067         0.012727      0.014658     -0.010858
    -11.29052     -2.01518      7.28438         0.012960     -0.014540      0.010811
     -6.11856     -8.37510      7.28438         0.012691     -0.014468      0.010957
     -0.94661    -14.73502      7.28438         0.012850     -0.014228      0.011824
    -13.85539     -3.62713      0.13343        -0.025296      0.013113     -0.012924
     -8.68343      2.73279      0.13343        -0.018986      0.015740     -0.016891
     -3.51148     -3.62713      0.13343        -0.019015      0.015730     -0.016921
     -8.68343     -9.09272     12.05163        -0.018727     -0.015907      0.016838
     -3.51148    -15.45264     12.05163        -0.018639     -0.015947      0.017115
    -13.85539     -2.73279     12.05163        -0.018879     -0.016009      0.016935
    -12.00438     -3.62713     12.05163         0.018814      0.015764      0.016820
     -6.83243     -9.98705     12.05163         0.018617      0.015559      0.016955
     -1.66048    -16.34697     12.05163         0.018423      0.015469      0.016630
     -1.66048     -2.73279      0.13343         0.018831     -0.015915     -0.016901
    -12.00438     -2.73279      0.13343         0.018411     -0.015107     -0.021543
     -6.83243     -9.09272      0.13343         0.018809     -0.015862     -0.016888
     -9.41841      0.44717      5.95910         0.018408     -0.015644      0.016999
     -4.24645     -5.91275      5.95910         0.018977     -0.015711      0.016884
    -14.59036     -5.91275      5.95910         0.018373     -0.015203      0.016368
    -14.59036     -0.44717      6.22595         0.019647      0.017913     -0.013455
     -9.41841     -6.80709      6.22595         0.018925      0.015648     -0.016878
     -4.24645    -13.16701      6.22595         0.018891      0.015939     -0.016930
     -0.92550     -5.91275      6.22595        -0.018556     -0.015808     -0.017305
    -11.26941     -5.91275      6.22595        -0.018014     -0.014388     -0.016689
     -6.09745    -12.27268      6.22595        -0.018736     -0.015607     -0.016907
    -11.26941     -0.44717      5.95910        -0.019323      0.016691      0.018445
     -6.09745     -6.80709      5.95910        -0.018822      0.015827      0.016905
     -0.92550    -13.16701      5.95910        -0.018765      0.016279      0.016534
 -----------------------------------------------------------------------------------
    total drift:                                0.000069     -0.000004     -0.000047
```

## Frequencies at the wave vectors that the supercell holds, in THz

(0.333, −0.333, 0.333): 0.83 0.90 1.15 1.16 1.17 1.26 1.32 1.35 1.39 1.45 1.53 1.57 1.72 1.74 1.75 1.77 1.79 1.90 1.97 2.02 2.03 2.05 2.30 2.39 2.41 2.53 2.62 2.63 2.63 2.71 2.73 2.88 4.27 4.34 4.51 4.56 4.56 4.57 4.73 4.79 5.60 5.70 5.71 5.81 5.86 5.93 5.98 6.08 6.53 6.56 6.67 6.74 7.07 7.08 7.11 7.17 7.26 7.36 7.54 7.56 7.61 7.70 7.73 7.74 11.07 11.09 11.10 11.10 11.97 11.98 12.01 12.01 12.10 12.11 12.12 12.18 13.76 13.79 13.82 13.83 13.84 13.86 13.87 13.87 14.00 14.00 14.01 14.02 14.09 14.09 14.16 14.18 14.27 14.28 14.32 14.34
